# Thermal expansion and heat capacity: Na2Cu4TeCl8, polymorph S4

The nominal charges in Na2Cu4TeCl8 are Na +1, Cu +2, Te -2 and Cl -1.

Thermal expansion and heat capacity of polymorph S4, from harmonic phonons in the learned potential
| At 300 K | Value | Error bar | The bar covers |
| --- | --- | --- | --- |
| Volume expansion, first order (10⁻⁶/K) | 52.1 | ±14.7 | supercell, mesh and strain; the two theories; the potential against DFT |
| Volume expansion, quasi-harmonic over volume (10⁻⁶/K) | 66.0 | ±14.4 | the two theories; the fit's range; the potential against DFT |
| Grüneisen parameter, αBV/Cv | 0.60 | ±0.17 | supercell, mesh and strain; the two theories; the potential against DFT |
| Cp (J/(K mol of atoms)) | 24.34 | ±0.23 | supercell, mesh and strain; the expansion's bar |
| Vibrational entropy (J/(K mol of atoms)) | 40.29 | ±0.37 | supercell, mesh and strain; the potential against DFT |
| Static bulk modulus (GPa) | 19.8 | ±0.6 | supercell, mesh and strain; the potential against DFT |
| Bulk modulus, quasi-harmonic over volume (GPa) | 18.3 | ±2.0 | the fit's range; the potential against DFT |
| Cp (J/(g K)) | 0.513 | ±0.005 | supercell, mesh and strain; the expansion's bar |
| Debye temperature of the hot limit, from the mean square frequency (K) | 313 | not calculated | nothing |

Linear expansion of S4 at 300 K, to first order (10⁻⁶/K)
| Run | Along a | Along b | Along c | Least principal value | Middle | Greatest |
| --- | --- | --- | --- | --- | --- | --- |
| Main | −15.0 | 47.4 | 26.1 | −39.2 | 21.3 | 69.9 |
| Repeated with other settings | −47.4 | 78.3 | 27.8 | −57.3 | 24.1 | 90.1 |

Against temperature
| T (K) | Volume expansion, first order (10⁻⁶/K) | Volume expansion, quasi-harmonic over volume (10⁻⁶/K) | Cp, first order (J/(g K)) | Bulk modulus, quasi-harmonic over volume (GPa) |
| --- | --- | --- | --- | --- |
| 100 | 34.0 | 46.2 | 0.371 | 19.4 |
| 200 | 48.4 | 61.5 | 0.479 | 18.8 |
| 300 | 52.1 | 66.0 | 0.513 | 18.3 |
| 400 | 53.5 | 68.1 | 0.530 | 17.7 |

Sources of the error bar on the first-order volume expansion of S4, added in quadrature
| Source | Arithmetic | Change (10⁻⁶/K) |
| --- | --- | --- |
| supercell, mesh and strain | 56.83 − 52.08 | 4.75 |
| the two theories | 65.97 − 52.08 | 13.89 |
| the potential against DFT | 52.08 × (1.03²/1.04 − 1) | 1.05 |

Limits and warnings
No bar covers anharmonicity beyond the quasi-harmonic level or the functional's error. The test against DFT enters only as overall ratios of the forces in a fixed cell, and strains nothing, so the potential's error can be far over these bars, most of all in the bulk modulus.
For these phonons DFT's structure of S4 was relaxed afresh in the learned potential, which changed it by 2.9% in volume and up to 0.62 Å in an atom's place. The phonons are those of the result, which can differ from the search's structure too.
In S4 65% of the rms force at 300 K isn't harmonic, so its values at that temperature and above are rough.
For Na in S4 48% of the rms force isn't harmonic at 100 K, so that element's motion is rough from there.
No separate long-range electric term is added to the phonons, so the splitting of longitudinal from transverse optical modes is missing at Γ and rough near it.
Values above room temperature assume that the phase survives.

Wall time and hardware
The relaxation and the phonons at rest, under strain and at each volume, with their tests, in the learned potential, for S4 (30 atoms in the cell): 18 s on one H100 and 20 CPU cores, both shared with up to five other calculations.


The route over volume fits a parabola to the phonons' free energy and entropy. On the same volumes, other polynomials give:
| T (K) | Fit | Volume expansion (10⁻⁶/K) | Bulk modulus (GPa) |
| --- | --- | --- | --- |
| 300 | Parabola, as above | 66.0 | 18.3 |
| 300 | Cubic | 87.4 | 13.5 |
| 300 | Quartic | 89.6 | 13.3 |
| 400 | Parabola, as above | 68.1 | 17.7 |
| 400 | Cubic | 97.2 | 13.3 |
| 400 | Quartic | 96.3 | 13.6 |
So these quasi-harmonic values hang on the fit's order, which no bar covers. The higher orders also follow the noise more, so they
  don't replace the parabola's.